# HSE06 under pressure for S1: Ca2Sn5I2O6

Its self-consistent runs, the preliminary ones and those for corrections included. Energies and band edges depend on the cutoff and k-points, and different programs and functionals share no zero. A gap that is reported also takes in k-points off these meshes
| Program | Functional | Cutoff (eV) | Cell | Å³/atom | k-points | Energy (eV) | Band edges on its mesh (eV) | Pressure (GPa) | Largest force (eV/Å) |
| --- | --- | --- | --- | --- | --- | --- | --- | --- | --- |
| Our DFT code | r2scan+rvv10 | 500 | Ca4Sn10O12I4 | 23.556 | 31 | −104594.59919 | 6.0436 8.0050 | −0.096 | 0.0019 |
| Our DFT code | r2scan+rvv10 | 500 | Ca4Sn10O12I4 | 23.793 | 31 | −104594.57901 | 5.9119 7.9143 | −0.402 | 0.0010 |
| Our DFT code | r2scan+rvv10 | 500 | Ca4Sn10O12I4 | 23.793 | 31 | −104594.59077 | 5.9395 7.9133 | −0.184 | 0.0014 |
| Our DFT code | r2scan+rvv10 | 500 | Ca4Sn10O12I4 | 23.793 | 31 | −104594.58562 | 5.9348 7.9230 | −0.302 | 0.0020 |
| Our DFT code | r2scan+rvv10 | 500 | Ca4Sn10O12I4 | 23.556 | 31 | −104594.59608 | 6.0560 8.0233 | −0.153 | 0.0011 |
| Our DFT code | r2scan+rvv10 | 500 | Ca4Sn10O12I4 | 23.556 | 31 | −104594.59002 | 6.0655 8.0241 | −0.079 | 0.0021 |
| Our DFT code | r2scan+rvv10 | 500 | Ca4Sn10O12I4 | 23.556 | 31 | −104594.59173 | 6.0376 7.9994 | −0.083 | 0.0019 |
| Our DFT code | r2scan+rvv10 | 500 | Ca4Sn10O12I4 | 23.090 | 31 | −104594.59509 | 6.2667 8.1883 | 0.187 | 0.0012 |
| Our DFT code | r2scan+rvv10 | 500 | Ca4Sn10O12I4 | 24.032 | 31 | −104594.57952 | 5.8249 7.8207 | −0.342 | 0.0005 |
| Our DFT code | r2scan+rvv10 | 500 | Ca4Sn10O12I4 | 23.090 | 31 | −104594.59509 | 6.2670 8.1884 | 0.191 | 0.0012 |
| Our DFT code | r2scan+rvv10 | 500 | Ca4Sn10O12I4 | 24.032 | 31 | −104594.57957 | 5.8244 7.8207 | −0.347 | 0.0005 |
| Our DFT code | hse06 | 500 | Ca4Sn10O12I4 | 23.556 | 6 | −104448.23706 | 5.7755 8.1927 |  |  |
| Our DFT code | r2scan+rvv10 | 500 | Ca4Sn10O12I4 | 23.090 | 10 | −104594.59428 | 6.2758 8.1882 |  |  |
| Our DFT code | r2scan+rvv10 | 500 | Ca4Sn10O12I4 | 23.556 | 10 | −104594.59846 | 6.0515 8.0048 |  |  |
| Our DFT code | r2scan+rvv10 | 500 | Ca4Sn10O12I4 | 24.032 | 10 | −104594.57882 | 5.8282 7.8206 |  |  |
| Our DFT code | hse06 | 500 | Ca4Sn10O12I4 | 23.090 | 6 | −104448.15395 | 6.0050 8.3850 |  |  |
| Our DFT code | hse06 | 500 | Ca4Sn10O12I4 | 23.556 | 6 | −104448.24453 | 5.7983 8.2084 |  |  |
| Our DFT code | hse06 | 500 | Ca4Sn10O12I4 | 24.032 | 6 | −104448.31331 | 5.5883 8.0306 |  |  |
